# Inelastic neutron scattering: Fe5Pd4O2F14, polymorph S3

The nominal charges in Fe5Pd4O2F14 are Fe +2, Pd +2, O -2 and F -1.

Inelastic neutron scattering of polymorph S3: peaks of a powder's coherent one-phonon spectrum at 20 K, from the learned potential's phonons, averaged over Q from 2 to 10 1/Å
A peak is a bin, 1.07 meV wide, that stands over three combined standard errors above the dip between it and any higher one. The search starts after the first bin that lies wholly above 0.1 THz, and at most the ten highest are listed.
| Energy (meV) | THz | S (fm² per meV and atom) | Standard error of S over ten batches of directions |
| --- | --- | --- | --- |
| 9.1 | 2.20 | 0.1798 | ±0.0043 |
| 11.3 | 2.72 | 0.1567 | ±0.0034 |
| 19.8 | 4.79 | 0.1036 | ±0.0012 |
| 25.2 | 6.09 | 0.1019 | ±0.0014 |
| 35.9 | 8.68 | 0.0463 | ±0.0009 |
| 42.3 | 10.23 | 0.0348 | ±0.0009 |
| 46.6 | 11.27 | 0.0324 | ±0.0008 |
| 53.0 | 12.83 | 0.0239 | ±0.0009 |
| 57.3 | 13.86 | 0.0407 | ±0.0008 |
| 65.9 | 15.93 | 0.0379 | ±0.0006 |

Limits and warnings
The bars cover the sampling alone. Incoherent scattering, absorption, scattering by several phonons and the modes' widths are left out, as is which Q and E an instrument can reach.
For these phonons DFT's structure of S3 was relaxed afresh in the learned potential, which changed it by 2.0% in volume and up to 0.83 Å in an atom's place. The phonons are those of the result, which can differ from the search's structure too.
In the learned potential S3 doesn't keep DFT's structure (P-1). Relaxed and then shaken, it falls by a further 1.1 meV per atom to a distorted one (C2/c), and its phonons are those of that structure.
No separate long-range electric term is added to the phonons, so the splitting of longitudinal from transverse optical modes is missing at Γ and rough near it.
The potential has no spins, and magnetic scattering is left out.

Wall time and hardware
The phonons, the pair distributions and the neutron spectra together, in the learned potential, for S3 (50 atoms in the cell): 100 s on one H100 and 20 CPU cores, both shared with up to five other calculations.


Relaxed in the learned potential, S3 has the same structure as S1 and S4, with no atom over 0.01 Å from its counterpart. So these
  values are that one structure's, and can't tell those polymorphs apart.